# Self-consistent phonons for S168: CsAlSnAs2

Its self-consistent runs, the preliminary ones and those for corrections included. Energies and band edges depend on the cutoff and k-points, and different programs and functionals share no zero. A gap that is reported also takes in k-points off these meshes
| Program | Functional | Cutoff (eV) | Cell | Å³/atom | k-points | Energy (eV) | Band edges on its mesh (eV) | Pressure (GPa) | Largest force (eV/Å) |
| --- | --- | --- | --- | --- | --- | --- | --- | --- | --- |
| Our DFT code | r2scan+rvv10 | 500 | Cs2Al2Sn2As4 | 30.433 | 13 | −43979.39609 | 6.6365 7.4762 | −0.006 | 0.0425 |
| Our DFT code | r2scan+rvv10 | 500 | Cs2Al2Sn2As4 | 30.390 | 20 | −43979.41164 | 6.6490 7.4889 | 0.007 | 0.0031 |
| Our DFT code | r2scan+rvv10 | 500 | Cs2Al2Sn2As4 | 30.390 | 36 | −43979.41083 | 6.6490 7.4890 | 0.007 | 0.0029 |
| Our DFT code | r2scan+rvv10 | 500 | Cs2Al2Sn2As4 | 30.390 | 41 | −43979.41171 | 6.6418 7.5647 | 0.007 | 0.0028 |
| Our DFT code | r2scan+rvv10 | 500 | Cs6Al6Sn6As12 | 31.297 | 14 | −131936.41270 | 6.5026 7.2493 | −0.275 | 1.9849 |
| Our DFT code | r2scan+rvv10 | 500 | Cs6Al6Sn6As12 | 31.297 | 14 | −131936.76223 | 6.4519 7.2677 | 0.359 | 1.6437 |
| Our DFT code | r2scan+rvv10 | 500 | Cs6Al6Sn6As12 | 31.297 | 14 | −131936.99325 | 6.3773 7.2399 | −0.485 | 1.2233 |
| Our DFT code | r2scan+rvv10 | 500 | Cs6Al6Sn6As12 | 31.297 | 14 | −131936.56149 | 6.4536 7.3259 | −0.347 | 1.5843 |
| Our DFT code | r2scan+rvv10 | 500 | Cs6Al6Sn6As12 | 31.297 | 14 | −131936.91756 | 6.4810 7.2617 | −0.320 | 1.1936 |
| Our DFT code | r2scan+rvv10 | 500 | Cs6Al6Sn6As12 | 31.297 | 14 | −131937.09573 | 6.4264 7.1939 | −0.346 | 1.1201 |
| Our DFT code | r2scan+rvv10 | 500 | Cs6Al6Sn6As12 | 31.297 | 14 | −131936.68051 | 6.4696 7.4162 | 0.298 | 1.6442 |
| Our DFT code | r2scan+rvv10 | 500 | Cs6Al6Sn6As12 | 31.297 | 14 | −131936.58312 | 6.4174 7.3161 | 0.156 | 1.7123 |
| Our DFT code | r2scan+rvv10 | 500 | Cs6Al6Sn6As12 | 31.297 | 14 | −131936.96574 | 6.4028 7.2126 | −0.357 | 1.1736 |
| Our DFT code | r2scan+rvv10 | 500 | Cs6Al6Sn6As12 | 31.297 | 14 | −131936.78138 | 6.3716 7.2344 | −0.838 | 1.7231 |
| Our DFT code | r2scan+rvv10 | 500 | Cs6Al6Sn6As12 | 31.297 | 14 | −131936.72851 | 6.4221 7.3752 | −0.243 | 1.6665 |
| Our DFT code | r2scan+rvv10 | 500 | Cs6Al6Sn6As12 | 31.297 | 14 | −131936.78810 | 6.4164 7.3003 | −0.224 | 1.1717 |
| Our DFT code | r2scan+rvv10 | 500 | Cs6Al6Sn6As12 | 31.297 | 14 | −131936.92608 | 6.3174 7.2783 | −0.449 | 1.5483 |
| Our DFT code | r2scan+rvv10 | 500 | Cs6Al6Sn6As12 | 31.297 | 14 | −131937.06351 | 6.4009 7.2619 | −0.120 | 1.1878 |
